# HSE06 under pressure for S1: TiRe6Si2O18

Its self-consistent runs, the preliminary ones and those for corrections included. Energies and band edges depend on the cutoff and k-points, and different programs and functionals share no zero. A gap that is reported also takes in k-points off these meshes
| Program | Functional | Cutoff (eV) | Cell | Å³/atom | k-points | Energy (eV) | Band edges on its mesh (eV) | Pressure (GPa) | Largest force (eV/Å) |
| --- | --- | --- | --- | --- | --- | --- | --- | --- | --- |
| Our DFT code | r2scan+rvv10 | 500 | Ti1Re6Si2O18 | 9.521 | 25 | −79287.93411 | 14.3327 14.5548 | −0.512 | 0.0019 |
| Our DFT code | r2scan+rvv10 | 500 | Ti1Re6Si2O18 | 9.657 | 25 | −79287.86294 | 14.0795 14.2912 | −4.898 | 0.0004 |
| Our DFT code | r2scan+rvv10 | 500 | Ti1Re6Si2O18 | 9.617 | 25 | −79287.88776 | 14.0965 14.3198 | −3.591 | 0.0007 |
| Our DFT code | r2scan+rvv10 | 500 | Ti1Re6Si2O18 | 9.426 | 25 | −79287.91644 | 14.5327 14.7589 | 2.743 | 0.0011 |
| Our DFT code | r2scan+rvv10 | 500 | Ti1Re6Si2O18 | 9.617 | 25 | −79287.90047 | 14.1348 14.3522 | −3.623 | 0.0017 |
| Our DFT code | hse06 | 500 | Ti1Re6Si2O18 | 9.521 | 9 | −79201.57456 | 13.8716 14.6954 |  |  |
| Our DFT code | hse06 (U for its start only) | 500 | Ti1Re6Si2O18 | 9.521 | 9 | −79201.57551 | 13.8717 14.6955 |  |  |
| Our DFT code | r2scan+rvv10 | 500 | Ti1Re6Si2O18 | 9.426 | 18 | −79287.91616 | 14.5523 14.7436 |  |  |
| Our DFT code | r2scan+rvv10 | 500 | Ti1Re6Si2O18 | 9.521 | 18 | −79287.93376 | 14.3520 14.5404 |  |  |
| Our DFT code | r2scan+rvv10 | 500 | Ti1Re6Si2O18 | 9.617 | 18 | −79287.90028 | 14.1538 14.3385 |  |  |
| Our DFT code | hse06 | 500 | Ti1Re6Si2O18 | 9.426 | 9 | −79201.59216 | 14.0634 14.8949 |  |  |
| Our DFT code | hse06 | 500 | Ti1Re6Si2O18 | 9.521 | 9 | −79201.57853 | 13.8678 14.6893 |  |  |
| Our DFT code | hse06 | 500 | Ti1Re6Si2O18 | 9.617 | 9 | −79201.51386 | 13.6743 14.4853 |  |  |
